# A search for the easiest hydrolysis for TiF4: YbTi6CoSbAuF36

Its self-consistent runs, the preliminary ones and those for corrections included. Energies and band edges depend on the cutoff and k-points, and different programs and functionals share no zero
| Program | Functional | Cutoff (eV) | Cell | Å³/atom | k-points | Energy (eV) | Pressure (GPa) | Largest force (eV/Å) |
| --- | --- | --- | --- | --- | --- | --- | --- | --- |
| VASP | r2scan+rvv10 (spin) | 500 | Ti2F12 | 26.508 | 8 | −93.53260 |  | 0.0887 |
| VASP | r2scan+rvv10 | 600 | Ti2F12 | 14.297 | 6 | −95.79787 | 0.063 | 0.8314 |
| VASP | r2scan+rvv10 | 600 | Ti2F12 | 14.869 | 9 | −98.67191 | 0.433 | 0.1206 |
| VASP | r2scan+rvv10 | 600 | Ti2F12 | 15.516 | 9 | −98.69675 | −0.039 | 0.0225 |
| VASP | r2scan+rvv10 | 600 | Ti2F12 | 15.462 | 9 | −98.69720 | 0.001 | 0.0059 |
| VASP | r2scan+rvv10 | 600 | Ti2F12 | 15.462 | 32 | −98.69636 | 0.024 | 0.0048 |
| VASP | r2scan+rvv10 (spin) | 500 | Ti2F6 | 14.868 | 26 | −75.90422 |  | 0.2514 |
| VASP | r2scan+rvv10 (spin) | 600 | Ti2F6 | 13.016 | 36 | −76.06637 | 0.005 | 0.0083 |
| VASP | r2scan+rvv10 (spin) | 600 | Ti2F6 | 12.926 | 26 | −76.06717 | 0.030 | 0.0060 |
| VASP | r2scan+rvv10 (spin) | 600 | Ti2F6 | 12.926 | 112 | −76.06734 | 0.104 | 0.0050 |
| VASP | r2scan+rvv10 | 500 | Ti2F6 | 12.926 | 51 | −75.18112 |  | 0.5195 |
| VASP | r2scan+rvv10 (spin) | 500 | Ti2F6 | 12.926 | 51 | −76.05816 |  | 0.0174 |
| VASP | r2scan+rvv10 (spin) | 500 | Ti2F6 | 12.926 | 51 | −76.00047 |  | 0.0860 |
| VASP | r2scan+rvv10 (spin) | 500 | Ti4F12 | 12.926 | 21 | −152.07507 |  | 0.0670 |
| VASP | r2scan+rvv10 (spin) | 500 | Ti2F6 | 12.926 | 42 | −76.05929 |  | 0.0206 |
| VASP | r2scan+rvv10 (spin) | 500 | Ti4F12 | 12.926 | 21 | −152.07979 |  | 0.0472 |
| VASP | r2scan+rvv10 (spin) | 600 | Ti4F12 | 12.865 | 14 | −152.08149 | −0.017 | 0.0161 |
| VASP | r2scan+rvv10 (spin) | 500 | Ti2F6 | 14.868 | 63 | −75.99442 |  | 0.0443 |
| VASP | r2scan+rvv10 (spin) | 500 | Ti2F6 | 14.868 | 63 | −75.91465 |  | 0.1487 |
| VASP | r2scan+rvv10 (spin) | 500 | Ti4F12 | 14.868 | 37 | −151.93483 |  | 0.0987 |
| VASP | r2scan+rvv10 (spin) | 500 | Ti2F6 | 14.868 | 74 | −75.99505 |  | 0.0433 |
| VASP | r2scan+rvv10 | 600 | O1H2 | 650.000 | 1 | −15.06425 | −0.002 | 0.0013 |
| VASP | r2scan+rvv10 | 600 | O1H2 | 650.000 | 1 | −15.06426 | −0.002 | 0.0012 |
| VASP | r2scan+rvv10 | 600 | F1H1 | 975.000 | 1 | −9.02222 | 0.001 | 0.0003 |
| VASP | r2scan+rvv10 | 600 | F1H1 | 975.000 | 1 | −9.02222 | 0.001 | 0.0004 |
| VASP | r2scan+rvv10 (spin) | 500 | Ti3O3F6 | 13.819 | 7 | −121.97494 |  | 0.0519 |
| VASP | r2scan+rvv10 | 600 | Ti3O3F6 | 13.653 | 6 | −121.99402 | −0.101 | 0.0260 |
| VASP | r2scan+rvv10 | 600 | Ti3O3F6 | 13.653 | 24 | −121.99639 | −0.105 | 0.0268 |
| VASP | r2scan+rvv10 (spin) | 500 | F8Ti2 | 12.871 | 9 | −88.83157 |  | 0.1337 |
| VASP | r2scan+rvv10 | 600 | F8Ti2 | 12.195 | 9 | −88.89187 | 0.122 | 0.0317 |
| VASP | r2scan+rvv10 | 600 | F8Ti2 | 12.195 | 30 | −88.89255 | 0.163 | 0.0321 |
